# A search for the first reaction for S1: Zr2Si3Se9O

Its self-consistent runs, the preliminary ones and those for corrections included. Energies and band edges depend on the cutoff and k-points, and different programs and functionals share no zero
| Program | Functional | Cutoff (eV) | Cell | Å³/atom | k-points | Energy (eV) | Pressure (GPa) | Largest force (eV/Å) |
| --- | --- | --- | --- | --- | --- | --- | --- | --- |
| VASP | r2scan+rvv10 (spin) | 500 | Si3O6 | 12.652 | 13 | −88.07432 |  | 0.0494 |
| VASP | r2scan+rvv10 | 600 | Si3O6 | 12.206 | 7 | −88.09408 | −0.076 | 0.0245 |
| VASP | r2scan+rvv10 | 600 | Si3O6 | 12.206 | 27 | −88.09413 | −0.070 | 0.0245 |
| VASP | r2scan+rvv10 (spin) | 500 | Si4Se8 | 28.550 | 8 | −154.07810 |  | 0.0555 |
| VASP | r2scan+rvv10 | 600 | Si4Se8 | 26.765 | 6 | −154.13678 | 0.025 | 0.0063 |
| VASP | r2scan+rvv10 | 600 | Si4Se8 | 26.777 | 6 | −154.13683 | −0.001 | 0.0020 |
| VASP | r2scan+rvv10 | 600 | Si4Se8 | 26.777 | 24 | −154.15526 | 0.006 | 0.0141 |
| VASP | r2scan+rvv10 (spin) | 500 | Zr1Se2 | 26.836 | 12 | −57.31565 |  | 0.0464 |
| VASP | r2scan+rvv10 | 600 | Zr1Se2 | 25.829 | 12 | −57.34751 | −0.023 | 0.0011 |
| VASP | r2scan+rvv10 | 600 | Zr1Se2 | 25.829 | 38 | −57.38262 | −0.198 | 0.0181 |
| VASP | r2scan+rvv10 (spin) | 500 | Si2Se4 | 31.674 | 8 | −76.92326 |  | 0.0597 |
| VASP | r2scan+rvv10 | 600 | Si2Se4 | 28.003 | 8 | −76.99636 | 0.027 | 0.0018 |
| VASP | r2scan+rvv10 | 600 | Si2Se4 | 28.027 | 8 | −76.99661 | 0.007 | 0.0023 |
| VASP | r2scan+rvv10 | 600 | Si2Se4 | 28.027 | 27 | −76.99295 | 0.039 | 0.0080 |
| VASP | r2scan+rvv10 (spin) | 500 | Al10O16 | 9.125 | 8 | −240.58110 |  | 0.3450 |
| VASP | r2scan+rvv10 (spin) | 600 | Al10O16 | 9.067 | 8 | −240.60409 | 0.070 | 0.0062 |
| VASP | r2scan+rvv10 | 500 | Al10O16 | 9.067 | 10 | −240.20854 |  | 0.4591 |
| VASP | r2scan+rvv10 (spin) | 500 | Al10O16 | 9.067 | 10 | −240.61187 |  | 0.0062 |
| VASP | r2scan+rvv10 (spin) | 500 | Al10O16 | 9.067 | 10 | −240.59540 |  | 0.0713 |
| VASP | r2scan+rvv10 (spin) | 500 | Al10O16 | 9.067 | 18 | −240.59589 |  | 0.0715 |
| VASP | r2scan+rvv10 (spin) | 600 | Al10O16 | 9.067 | 24 | −240.60616 | 0.078 | 0.0064 |
| VASP | r2scan+rvv10 (spin) | 500 | Al4O6 | 8.514 | 13 | −95.09788 |  | 0.0294 |
| VASP | r2scan+rvv10 | 600 | Al4O6 | 8.441 | 10 | −95.10422 | 0.030 | 0.0027 |
| VASP | r2scan+rvv10 | 600 | Al4O6 | 8.441 | 32 | −95.10554 | 0.064 | 0.0028 |
| VASP | r2scan+rvv10 (spin) | 500 | Al4O6 | 9.364 | 20 | −94.79500 |  | 0.0631 |
| VASP | r2scan+rvv10 | 600 | Al4O6 | 9.300 | 13 | −94.79479 | 0.026 | 0.0050 |
| VASP | r2scan+rvv10 | 600 | Al4O6 | 9.300 | 69 | −94.79680 | 0.010 | 0.0049 |
| VASP | r2scan+rvv10 (spin) | 500 | Al16O24 | 8.998 | 8 | −379.15759 |  | 0.0680 |
| VASP | r2scan+rvv10 | 600 | Al16O24 | 8.921 | 6 | −379.18509 | −0.020 | 0.0148 |
| VASP | r2scan+rvv10 | 600 | Al16O24 | 8.921 | 18 | −379.18873 | 0.034 | 0.0150 |
| VASP | r2scan+rvv10 (spin) | 500 | Al4Se6 | 25.389 | 10 | −121.57577 |  | 0.0268 |
| VASP | r2scan+rvv10 | 600 | Al4Se6 | 24.772 | 7 | −121.58540 | 0.044 | 0.0124 |
| VASP | r2scan+rvv10 | 600 | Al4Se6 | 24.772 | 33 | −121.59922 | 0.064 | 0.0180 |
| VASP | r2scan+rvv10 (spin) | 500 | Al8Si4O20 | 9.194 | 10 | −308.06506 |  | 0.1244 |
| VASP | r2scan+rvv10 | 600 | Al8Si4O20 | 9.099 | 7 | −308.09683 | −0.006 | 0.0139 |
| VASP | r2scan+rvv10 | 600 | Al8Si4O20 | 9.099 | 42 | −308.09802 | 0.001 | 0.0139 |
